# A swap for S1: Mg5Sb4S2O9

Its self-consistent runs, the preliminary ones and those for corrections included. Energies and band edges depend on the cutoff and k-points, and different programs and functionals share no zero. A gap that is reported also takes in k-points off these meshes
| Program | Functional | Cutoff (eV) | Cell | Å³/atom | k-points | Energy (eV) | Band edges on its mesh (eV) | Pressure (GPa) | Largest force (eV/Å) |
| --- | --- | --- | --- | --- | --- | --- | --- | --- | --- |
| Our DFT code | r2scan+rvv10 | 500 | Mg10Sb8O18S4 | 16.155 | 10 | −85119.37241 | 6.1597 8.9893 | −0.087 | 0.1417 |
| Our DFT code | r2scan+rvv10 | 500 | Mg10Sb8O18S4 | 16.160 | 10 | −85119.37764 | 6.1603 9.0038 | −0.012 | 0.0095 |
| Our DFT code | r2scan+rvv10 | 500 | Mg10Sb8O18S4 | 16.160 | 37 | −85119.37749 | 6.1758 8.9076 | −0.012 | 0.0095 |
| Our DFT code | r2scan+rvv10 | 500 | Mg20Sb16O36S8 | 16.160 | 4 | −170236.57482 | 6.5175 9.0182 | 0.653 | 0.0094 |
| Our DFT code | r2scan+rvv10 (spin) | 500 | Mg20Sb16O36S8 | 16.160 | 4 | −170236.57482 | 6.5175 9.0182 | 0.653 | 0.0095 |
| Our DFT code | r2scan+rvv10 | 500 | Mg20Sb16O36S8 | 16.160 | 4 | −170236.24033 | 6.3824 8.7416 | 0.264 | 0.0146 |
| Our DFT code | r2scan+rvv10 (spin) | 500 | Mg20Sb16O36S8 | 16.160 | 4 | −170236.24033 | 6.3824 8.7416 | 0.264 | 0.0146 |
| Our DFT code | r2scan+rvv10 | 500 | Mg20Sb16O36S8 | 16.160 | 4 | −170235.98279 | 6.2989 8.9447 | 0.145 | 0.0197 |
| Our DFT code | r2scan+rvv10 (spin) | 500 | Mg20Sb16O36S8 | 16.160 | 4 | −170235.98279 | 6.2989 8.9447 | 0.145 | 0.0197 |
| Our DFT code | r2scan+rvv10 | 500 | Mg10Sb8O18S4 | 16.160 | 19 | −85119.37750 | 6.1882 8.9445 | −0.012 | 0.0095 |
| Our DFT code | r2scan+rvv10 | 500 | Mg10Sb8O18S4 | 16.160 | 10 | −85119.37764 | 6.1603 9.0038 |  |  |
| Our DFT code | r2scan+rvv10 | 500 | Mg10Sb8O18S4 | 16.160 | 7 | −85119.37715 | 6.1882 9.0210 | −0.012 | 0.0095 |
| Our DFT code | r2scan+rvv10 | 500 | Mg20Sb16O36S8 | 16.160 | 10 | −170236.57538 | 6.5311 8.9756 | 0.653 | 0.0095 |
| Our DFT code | r2scan+rvv10 | 500 | Mg20Sb16O36S8 | 16.160 | 4 | −170238.75407 | 6.1884 9.0201 | −0.014 | 0.0133 |
